# Searches of neighbouring compositions: Sc2Ti3Si3H30

DFT here is VASP in r²SCAN+rVV10. “The potential” is a learned interatomic potential.

Sc2Ti3Si3, as DFT relaxed it:
Ama2; a 5.309, b 7.594, c 13.279, α 90.0, β 90.0, γ 90.0
Sc 4b 0.750 0.124 0.877
Sc 4b 0.750 0.259 0.501
Ti 4b 0.250 0.376 0.626
Ti 4a 0.500 0.500 0.832
Ti 4a 0.000 0.000 0.666
Si 4b 0.750 0.896 0.503
Si 4b 0.250 0.694 0.698
Si 4b 0.250 0.203 0.797
Sc has 15 neighbours at 2.64–3.31 Å; Ti has 10 or 15 neighbours at 2.60–3.31 Å; Si has 9 neighbours at 2.60–2.92 Å.

The relaxation of Sc2Ti3Si3 on the coarser k-mesh, printed by the script:
step   energy/eV  volume/Å³  force/(eV/Å)  pressure/GPa  cycles
   1  -208.62538     266.84        0.1162         0.261      12
   2  -208.62955    267.499        0.0156         0.068      14
   3  -208.62949    267.656        0.0052        -0.015      15

VASP's OSZICAR for Sc2Ti3Si3, on the final 6×5×5 k-mesh:
       N       E                     dE             d eps       ncg     rms          rms(c)
DAV:   1    -0.212580591720E+03   -0.21258E+03   -0.18871E+01 10912   0.334E+01    0.136E+01
DAV:   2    -0.228132023079E+03   -0.15551E+02   -0.11307E+02 11520   0.861E+01    0.277E+01
DAV:   3    -0.208206711370E+03    0.19925E+02   -0.45696E+01 11610   0.676E+01    0.892E+00
DAV:   4    -0.208796197312E+03   -0.58949E+00   -0.92447E+00 11360   0.188E+01    0.491E+00
DAV:   5    -0.208759960164E+03    0.36237E-01   -0.17972E+00 12008   0.742E+00    0.356E+00
DAV:   6    -0.208712903689E+03    0.47056E-01   -0.59266E-01 11760   0.451E+00    0.251E+00
DAV:   7    -0.208684317835E+03    0.28586E-01   -0.63877E-01 11832   0.552E+00    0.110E+00
DAV:   8    -0.208710442284E+03   -0.26124E-01   -0.23633E-01 12416   0.313E+00    0.104E+00
DAV:   9    -0.208694313316E+03    0.16129E-01   -0.70447E-02 11584   0.194E+00    0.503E-01
DAV:  10    -0.208692224436E+03    0.20889E-02   -0.21490E-02 11672   0.951E-01    0.151E-01
DAV:  11    -0.208692411476E+03   -0.18704E-03   -0.30868E-03 11960   0.343E-01    0.657E-02
DAV:  12    -0.208692499455E+03   -0.87978E-04   -0.88142E-04 11392   0.183E-01    0.329E-02
DAV:  13    -0.208692522928E+03   -0.23473E-04   -0.20157E-04 10498   0.946E-02    0.208E-02
DAV:  14    -0.208692519337E+03    0.35912E-05   -0.54488E-05  7568   0.612E-02    0.647E-03
DAV:  15    -0.208692520412E+03   -0.10751E-05   -0.21960E-05  6493   0.352E-02
   1 F= -.20869252E+03 E0= -.20866012E+03  d E =-.648032E-01

Sc2Ti3Si3H, as DFT relaxed it:
Cmc21; a 13.089, b 7.722, c 5.265, α 90.0, β 90.0, γ 90.0
Sc 8b 0.122 0.878 0.247
Ti 4a 0.000 0.264 0.256
Ti 8b 0.167 0.501 0.999
Si 8b 0.804 0.201 0.248
Si 4a 0.000 0.602 0.252
H 4a 0.000 0.980 0.980
Sc has 2 H at 2.27–2.30 Å; Ti has 2 or 7 H at 2.22–5.15 Å; Si has 2 H at 3.16–3.45 Å; Ti–Ti contacts of 2.63 Å. The counts for Ti and Si include H too distant to be bonded.

The relaxation of Sc2Ti3Si3H on the coarser k-mesh, printed by the script:
step   energy/eV  volume/Å³  force/(eV/Å)  pressure/GPa  cycles
   1  -217.38124    265.326        0.0992         0.374      13
   2  -217.39365    265.883        0.0407         0.069      12
   3  -217.39417    266.054        0.0042         0.029      13

VASP's OSZICAR for Sc2Ti3Si3H, on the final 6×5×5 k-mesh:
       N       E                     dE             d eps       ncg     rms          rms(c)
DAV:   1    -0.217468157733E+03   -0.21747E+03   -0.40503E+00 10528   0.165E+01    0.395E+00
DAV:   2    -0.217483857422E+03   -0.15700E-01   -0.51000E-01 12224   0.791E+00    0.303E+00
DAV:   3    -0.217469252308E+03    0.14605E-01   -0.24205E-01 12096   0.552E+00    0.243E+00
DAV:   4    -0.217460612523E+03    0.86398E-02   -0.15010E-01 11936   0.325E+00    0.504E-01
DAV:   5    -0.217456245389E+03    0.43671E-02   -0.57936E-02 11824   0.218E+00    0.508E-01
DAV:   6    -0.217456323195E+03   -0.77807E-04   -0.64585E-03 11584   0.769E-01    0.758E-02
DAV:   7    -0.217456241614E+03    0.81582E-04   -0.11433E-03 12296   0.238E-01    0.499E-02
DAV:   8    -0.217456255150E+03   -0.13537E-04   -0.19614E-04  9544   0.821E-02    0.312E-02
DAV:   9    -0.217456259692E+03   -0.45414E-05   -0.68600E-05  8184   0.590E-02    0.741E-03
DAV:  10    -0.217456259409E+03    0.28223E-06   -0.15675E-05  6632   0.507E-02
   1 F= -.21745626E+03 E0= -.21743124E+03  d E =-.500348E-01

ScTiSiH, as DFT relaxed it:
Fmmm; a 5.166, b 8.879, c 9.253, α 90.0, β 90.0, γ 90.0
Sc 8h 0.500 0.160 0.000
Ti 8i 0.000 0.000 0.160
Si 8f 0.250 0.750 0.250
H 8g 0.778 0.000 0.000
Sc has 2 H at 2.02 Å; Ti has 2 H at 1.87 Å; Si has 4 H at 3.21 Å; Ti–Ti contacts of 2.97 Å. The count for Si includes H too distant to be bonded.

The relaxation of ScTiSiH on the coarser k-mesh, printed by the script:
step  energy/eV  volume/Å³  force/(eV/Å)  pressure/GPa  cycles
   1  -87.36184    106.074        0.0796         0.053      10
   2  -87.36333    106.109        0.0106         0.004      11

VASP's OSZICAR for ScTiSiH, on the final 8×8×7 k-mesh:
       N       E                     dE             d eps       ncg     rms          rms(c)
DAV:   1    -0.875501187081E+02   -0.87550E+02   -0.31911E+00 16545   0.250E+01    0.376E+00
DAV:   2    -0.875826250888E+02   -0.32506E-01   -0.28643E+00 18020   0.185E+01    0.333E+00
DAV:   3    -0.873505643703E+02    0.23206E+00   -0.84397E-01 18436   0.101E+01    0.139E+00
DAV:   4    -0.873651920589E+02   -0.14628E-01   -0.80355E-02 17890   0.244E+00    0.499E-01
DAV:   5    -0.873652769134E+02   -0.84854E-04   -0.12097E-02 18516   0.122E+00    0.187E-01
DAV:   6    -0.873653278805E+02   -0.50967E-04   -0.16675E-03 19378   0.309E-01    0.254E-02
DAV:   7    -0.873653531796E+02   -0.25299E-04   -0.24684E-04 18724   0.110E-01    0.183E-02
DAV:   8    -0.873653548610E+02   -0.16814E-05   -0.37485E-05 14616   0.442E-02    0.453E-03
DAV:   9    -0.873653555123E+02   -0.65128E-06   -0.62924E-06 11964   0.254E-02
   1 F= -.87365356E+02 E0= -.87359556E+02  d E =-.115990E-01

ScTiSiH3, as DFT relaxed it:
P21/m; a 4.830, b 3.462, c 7.171, α 90.0, β 98.9, γ 90.0
Sc 2e 0.721 0.250 0.850
Ti 2e 0.838 0.250 0.314
Si 2e 0.661 0.750 0.536
H 2e 0.462 0.750 0.893
H 2e 0.980 0.750 0.900
H 2e 0.884 0.750 0.216
Sc has 7 H at 2.04–2.19 Å; Ti has 4 H at 1.88–1.91 Å; Si has 5 H at 2.68–3.13 Å; Ti–Si contacts of 2.49 Å. The count for Si includes H too distant to be bonded.

The relaxation of ScTiSiH3 on the coarser k-mesh, printed by the script:
step   energy/eV  volume/Å³  force/(eV/Å)  pressure/GPa  cycles
   1  -102.32104    116.978        0.1849         1.122       9
   2  -102.34291    118.315        0.0438          0.08      12
   3  -102.34387     118.46        0.0049         0.018      11

VASP's OSZICAR for ScTiSiH3, on the final 10×7×5 k-mesh:
       N       E                     dE             d eps       ncg     rms          rms(c)
DAV:   1    -0.102510276251E+03   -0.10251E+03   -0.26668E+00 15256   0.221E+01    0.335E+00
DAV:   2    -0.102467447421E+03    0.42829E-01   -0.10929E+00 17784   0.142E+01    0.249E+00
DAV:   3    -0.102371813349E+03    0.95634E-01   -0.29056E-01 17840   0.672E+00    0.141E+00
DAV:   4    -0.102373656125E+03   -0.18428E-02   -0.46044E-02 18364   0.210E+00    0.471E-01
DAV:   5    -0.102373708332E+03   -0.52207E-04   -0.62673E-03 17840   0.853E-01    0.139E-01
DAV:   6    -0.102373656124E+03    0.52208E-04   -0.78191E-04 18493   0.283E-01    0.239E-02
DAV:   7    -0.102373661268E+03   -0.51441E-05   -0.10652E-04 14472   0.100E-01    0.149E-02
DAV:   8    -0.102373660773E+03    0.49545E-06   -0.13614E-05 13671   0.427E-02
   1 F= -.10237366E+03 E0= -.10236416E+03  d E =-.190106E-01

TiH2, as DFT relaxed it:
I4/mmm; a 3.187, b 3.187, c 4.167, α 90.0, β 90.0, γ 90.0
Ti 2a 0.000 0.000 0.000
H 4d 0.500 0.000 0.250
Ti has 8 H at 1.90 Å.

The relaxation of TiH2 on the coarser k-mesh, printed by the script:
step  energy/eV  volume/Å³  force/(eV/Å)  pressure/GPa  cycles
   1  -23.42497      21.57             0        -2.792       7
   2  -23.42082     20.906             0         1.291       8
   3  -23.42722     21.002             0         1.273       8
   4  -23.42872     21.159             0        -0.026       8

VASP's OSZICAR for TiH2, on the final 13×13×15 k-mesh:
       N       E                     dE             d eps       ncg     rms          rms(c)
DAV:   1    -0.234324382574E+02   -0.23432E+02   -0.23326E-01 41348   0.600E+00    0.445E-01
DAV:   2    -0.234315134274E+02    0.92483E-03   -0.40146E-03 43944   0.145E+00    0.192E-01
DAV:   3    -0.234318107634E+02   -0.29734E-03   -0.46030E-04 42288   0.194E-01    0.101E-01
DAV:   4    -0.234320189761E+02   -0.20821E-03   -0.21056E-04 42688   0.139E-01    0.143E-02
DAV:   5    -0.234320236607E+02   -0.46846E-05   -0.79517E-06 43096   0.446E-02    0.567E-03
DAV:   6    -0.234320244708E+02   -0.81005E-06   -0.42416E-07 24936   0.128E-02
   1 F= -.23432024E+02 E0= -.23429687E+02  d E =-.467545E-02

H, as DFT relaxed it:
I4/mmm; a 3.337, b 3.337, c 4.481, α 90.0, β 90.0, γ 90.0
H 4e 0.000 0.000 0.917
H–H contacts of 0.74 Å.

The relaxation of H on the coarser k-mesh, printed by the script:
step  energy/eV  volume/Å³  force/(eV/Å)  pressure/GPa  cycles
   1   -6.82535      23.56        0.0418        -0.071       6
   2   -6.82517     23.091        0.0496        -0.036       6
   3   -6.82555     24.623        0.0082        -0.163       8
   4   -6.82559     25.058        0.0033        -0.183      10
   5   -6.82563     25.383        0.0002        -0.197       8
   6   -6.82574     25.602        0.0082        -0.185       7
   7   -6.82579     25.501             0          -0.2       7
   8   -6.82585     25.142        0.0129        -0.216       7
   9   -6.82586     24.956        0.0004         -0.19       6

VASP's OSZICAR for H, on the final 12×12×14 k-mesh:
       N       E                     dE             d eps       ncg     rms          rms(c)
DAV:   1    -0.682567062122E+01   -0.68257E+01   -0.37428E-02 14716   0.824E-01    0.790E-02
DAV:   2    -0.682577607924E+01   -0.10546E-03   -0.33707E-04 18918   0.681E-02    0.543E-02
DAV:   3    -0.682588349948E+01   -0.10742E-03   -0.19390E-04 15118   0.629E-02    0.107E-02
DAV:   4    -0.682587500511E+01    0.84944E-05   -0.16418E-05 15070   0.179E-02    0.649E-03
DAV:   5    -0.682587942151E+01   -0.44164E-05   -0.47685E-06 16522   0.105E-02    0.102E-03
DAV:   6    -0.682587900385E+01    0.41766E-06   -0.10377E-07 16858   0.145E-03
   1 F= -.68258790E+01 E0= -.68258790E+01  d E =-.757493E-16

The lowest states of the two searches for Sc2Ti3Si3, in the potential:
group  atoms  Å³/atom  meV/atom
Ama2      16    16.68       0.0
Ama2      16    16.68       0.0
Pmm2      32    16.68       1.0
Pm        32    16.68       2.0
Amm2      16    16.68       2.0
Amm2      16    16.68       2.0
P1        32    16.71      13.0
P1        32    16.71      14.3
P1        32    16.71      14.9
P1        32    16.71      15.3
P1        16    16.75      30.2
P1        32    16.75      30.9

The lowest of them:
Ama2; a 5.304, b 7.593, c 13.251, α 90.0, β 90.0, γ 90.0
Sc 4b 0.250 0.624 0.623
Sc 4b 0.250 0.759 0.999
Ti 4b 0.750 0.877 0.875
Ti 4a 0.500 0.000 0.668
Ti 4a 0.000 0.500 0.834
Si 4b 0.250 0.397 0.997
Si 4b 0.750 0.195 0.801
Si 4b 0.750 0.703 0.703
Sc has 15 neighbours at 2.64–3.28 Å; Ti has 10 or 15 neighbours at 2.61–3.28 Å; Si has 9 neighbours at 2.61–2.92 Å.

The lowest states of the two searches for Sc2Ti3Si3H, in the potential:
group  atoms  Å³/atom  meV/atom
Cmc21     18    14.74       0.0
Cmc21     18    14.74       0.0
Amm2      18    14.73       0.6
Amm2      18    14.73       0.6
Amm2      18    14.72       3.6
Amm2      18    14.72       3.6
Ama2      18    14.72       4.4
Ama2      18    14.72       4.4
P-1       18    14.92      32.6
P1        18    14.79      40.7
P1        18    14.79      40.7
P1        18    14.80      40.8

The lowest of them:
Cmc21; a 13.046, b 7.705, c 5.279, α 90.0, β 90.0, γ 90.0
Sc 8b 0.622 0.622 0.752
Ti 4a 0.000 0.736 0.742
Ti 8b 0.167 0.499 0.999
Si 8b 0.803 0.799 0.751
Si 4a 0.000 0.399 0.747
H 4a 0.000 0.027 0.027
Sc has 2 H at 2.27–2.29 Å; Ti has 1 or 6 H at 2.15–5.09 Å; Si has 2 H at 3.13–3.48 Å; Ti–Ti contacts of 2.64 Å. The counts for Ti and Si include H too distant to be bonded.

The lowest states of the two searches for Sc2Ti3Si3H4, in the potential:
group  atoms  Å³/atom  meV/atom
P21       24    11.68       0.0
P1        24    11.67       5.5
P1        24    11.68       5.7
P1        24    11.67       9.0
P1        24    11.67      11.0
P-1       24    11.98      12.5
Cm        12    11.80      14.4
Fmm2      24    12.10      24.7
P-1       24    12.04      27.0
Cm        24    12.17      27.6
C2/m      12    12.09      28.1
C2        24    12.01      28.4

The lowest of them:
P21; a 6.648, b 5.287, c 7.973, α 90.0, β 90.7, γ 90.0
Sc 2a 0.397 0.671 0.097
Sc 2a 0.075 0.431 0.379
Ti 2a 0.918 0.700 0.984
Ti 2a 0.595 0.413 0.483
Ti 2a 0.264 0.421 0.723
Si 2a 0.743 0.398 0.186
Si 2a 0.106 0.924 0.297
Si 2a 0.403 0.181 0.230
H 2a 0.328 0.359 0.944
H 2a 0.889 0.019 0.886
H 2a 0.325 0.556 0.512
H 2a 0.470 0.210 0.646
Sc has 2 or 4 H at 2.07–2.24 Å; Ti has 3 or 4 H at 1.84–1.96 Å; Si has 3 or 5 H at 2.51–3.07 Å; Ti–Si contacts of 2.46–2.56 Å; Ti–Ti contacts of 2.87–2.94 Å. The count for Si includes H too distant to be bonded.

The lowest states of the two searches for Sc2Ti3Si3H8, in the potential:
group  atoms  Å³/atom  meV/atom
C2/c      32     9.37       0.0
P1        48     9.40      10.4
P1        32     9.36      12.8
P1        48     9.41      13.9
P1        32     9.36      14.3
P1        48     9.41      15.2
P1        32     9.44      26.8
P1        32     9.45      26.8
P1        32     9.45      27.8
P1        32     9.39      29.5
P1        32     9.40      30.1
P1        32     9.40      30.2

The lowest of them:
C2/c; a 5.012, b 24.075, c 5.012, α 90.0, β 97.5, γ 90.0
Sc 8f 0.252 0.052 0.004
Ti 4e 0.000 0.250 0.250
Ti 8f 0.226 0.136 0.524
Si 4e 0.500 0.271 0.250
Si 8f 0.293 0.172 0.043
H 4e 0.000 0.006 0.250
H 8f 0.626 0.430 0.125
H 4e 0.000 0.495 0.250
H 8f 0.374 0.076 0.377
H 4e 0.000 0.098 0.250
H 4e 0.000 0.402 0.250
Sc has 10 H at 1.97–2.21 Å; Ti has 2 or 4 H at 1.78–3.65 Å; Si has 4 or 8 H at 2.60–4.63 Å; Ti–Si contacts of 2.56 Å. The counts for Ti and Si include H too distant to be bonded.

The lowest of them:
P1; a 6.676, b 6.684, c 8.344, α 83.2, β 66.6, γ 71.1
Sc 0.222 0.295 0.569
Sc 0.294 0.780 0.432
Sc 0.741 0.770 0.557
Sc 0.783 0.281 0.448
Ti 0.332 0.551 0.785
Ti 0.608 0.075 0.200
Ti 0.484 0.801 0.994
Ti 0.886 0.996 0.776
Ti 0.191 0.485 0.202
Ti 0.026 0.257 0.996
Si 0.999 0.898 0.233
Si 0.278 0.943 0.779
Si 0.904 0.699 0.031
Si 0.609 0.468 0.161
Si 0.750 0.419 0.789
Si 0.459 0.211 0.953
H 0.229 0.575 0.616
H 0.186 0.548 0.410
H 0.570 0.879 0.381
H 0.524 0.619 0.573
H 0.447 0.030 0.623
H 0.119 0.419 0.806
H 0.995 0.798 0.607
H 0.409 0.934 0.201
H 0.596 0.539 0.339
H 0.856 0.084 0.996
H 0.732 0.058 0.626
H 0.553 0.203 0.401
H 0.904 0.530 0.381
H 0.065 0.085 0.549
H 0.287 0.229 0.317
H 0.735 0.802 0.797
H 0.470 0.323 0.639
H 0.046 0.287 0.206
H 0.177 0.990 0.072
H 0.308 0.633 0.003
Sc has 7 or 8 H at 1.92–2.31 Å; Ti has 4 or 5 H at 1.77–1.94 Å; Si has 1 to 10 H at 1.54–2.97 Å; Ti–Si contacts of 2.53–2.57 Å. The count for Si includes H too distant to be bonded.

The lowest states of the two searches for Sc2Ti3Si3H12, in the potential:
group  atoms  Å³/atom  meV/atom
P1        20     8.80       0.0
P1        40     8.81       4.0
P1        40     9.19       4.7
P1        40     9.21       6.8
P1        40     9.21       7.5
P1        40     9.24       7.7
P1        20     8.79       8.9
P1        40     9.23      10.8
P1        40     8.66      11.0
P1        20     8.82      11.3
P1        20     8.87      11.4
Cm        40     9.30      12.2

The lowest of them:
P1; a 4.877, b 4.886, c 7.618, α 79.7, β 80.4, γ 89.3
Sc 0.605 0.475 0.271
Sc 0.077 0.002 0.277
Ti 0.132 0.568 0.972
Ti 0.030 0.421 0.559
Ti 0.648 0.083 0.981
Si 0.177 0.107 0.856
Si 0.509 0.426 0.688
Si 0.953 0.868 0.686
H 0.865 0.781 0.099
H 0.386 0.771 0.108
H 0.654 0.910 0.783
H 0.760 0.446 0.992
H 0.278 0.232 0.409
H 0.375 0.296 0.101
H 0.287 0.684 0.413
H 0.427 0.670 0.789
H 0.008 0.404 0.200
H 0.814 0.211 0.447
H 0.669 0.070 0.231
H 0.847 0.667 0.399
Sc has 9 or 10 H at 1.99–2.26 Å; Ti has 4 or 6 H at 1.78–2.10 Å; Si has 1 or 8 H at 1.54–2.94 Å; Ti–Si contacts of 2.54–2.57 Å. The count for Si includes H too distant to be bonded.

The lowest states of the two searches for Sc2Ti3Si2H18, in the potential:
group  atoms  Å³/atom  meV/atom
P1        50     9.23       0.0
P1        50     9.32       1.2
P1        50     9.53       3.8
P1        50     9.26       4.3
P1        50     9.42       4.8
P1        50     9.24       5.1
P1        50     9.03      17.5
P1        50     9.07      20.2
P1        50     8.72      21.0
P1        50     9.16      21.8
P1        50     8.73      23.9
P1        50     8.75      24.5

The lowest of them:
P1; a 3.262, b 5.512, c 25.712, α 87.1, β 89.5, γ 89.9
Sc 0.585 0.742 0.304
Sc 0.555 0.296 0.714
Sc 0.085 0.255 0.302
Sc 0.055 0.824 0.702
Ti 0.070 0.528 0.509
Ti 0.077 0.890 0.411
Ti 0.563 0.666 0.604
Ti 0.571 0.028 0.508
Ti 0.577 0.385 0.412
Ti 0.063 0.176 0.605
Si 0.271 0.285 0.938
Si 0.090 0.912 0.220
Si 0.600 0.751 0.081
Si 0.095 0.723 0.142
H 0.463 0.362 0.804
H 0.021 0.272 0.986
H 0.582 0.396 0.341
H 0.095 0.235 0.105
H 0.090 0.186 0.211
H 0.076 0.547 0.434
H 0.085 0.585 0.302
H 0.569 0.689 0.531
H 0.579 0.728 0.387
H 0.562 0.330 0.630
H 0.572 0.369 0.486
H 0.056 0.498 0.738
H 0.065 0.512 0.582
H 0.558 0.641 0.678
H 0.648 0.279 0.805
H 0.552 0.934 0.734
H 0.105 0.223 0.076
H 0.515 0.060 0.938
H 0.931 0.765 0.855
H 0.602 0.974 0.046
H 0.082 0.912 0.338
H 0.603 0.537 0.048
H 0.588 0.437 0.263
H 0.576 0.046 0.434
H 0.586 0.082 0.291
H 0.069 0.187 0.531
H 0.079 0.230 0.387
H 0.062 0.831 0.625
H 0.072 0.869 0.486
H 0.059 0.169 0.676
H 0.565 0.012 0.582
H 0.514 0.510 0.938
H 0.050 0.844 0.836
H 0.049 0.126 0.750
H 0.029 0.298 0.890
H 0.094 0.464 0.160
Sc has 8 to 11 H at 1.82–2.36 Å; Ti has 8 H at 1.82–1.97 Å; Si has 1 to 4 H at 1.47–1.52 Å; H–H contacts of 0.74–0.76 Å.

The lowest states of the two searches for ScTiSiH, in the potential:
group   atoms  Å³/atom  meV/atom
Fmmm        8    13.26       0.0
Fmmm        8    13.26       0.0
P4/mbm     16    13.35       2.7
Pm         16    13.32       5.1
P1         32    13.29       5.8
P1         24    13.30       8.1
P1         32    13.26       8.5
Pm         32    13.26       8.6
Cm         16    13.31       8.7
Cm         16    13.32       9.0
Cm         24    13.26      11.2
P1         24    13.27      11.4

The lowest of them:
Fmmm; a 5.165, b 8.896, c 9.235, α 90.0, β 90.0, γ 90.0
Sc 8h 0.500 0.161 0.000
Ti 8i 0.500 0.000 0.660
Si 8f 0.250 0.250 0.750
H 8g 0.775 0.000 0.000
Sc has 2 H at 2.02 Å; Ti has 2 H at 1.88 Å; Si has 4 H at 3.21 Å; Ti–Ti contacts of 2.96 Å. The count for Si includes H too distant to be bonded.

The lowest states of the two searches for ScTiSiH3, in the potential:
group   atoms  Å³/atom  meV/atom
P21/m      12     9.75       0.0
P21/m      12     9.75       0.0
P4/mmm     24     9.74      11.4
P4/nmm     12    10.18      12.7
P21/c      24     9.71      22.9
P21/c      24     9.71      22.9
C2/c       24    10.01      35.3
Cm         24     9.81      36.0
Cm         24     9.81      36.1
P1         24     9.74      38.8
P1         24     9.77      40.1
Pm         24     9.74      43.6

The lowest of them:
P21/m; a 4.786, b 3.448, c 7.176, α 90.0, β 99.0, γ 90.0
Sc 2e 0.719 0.750 0.849
Ti 2e 0.834 0.750 0.312
Si 2e 0.663 0.250 0.539
H 2e 0.466 0.250 0.896
H 2e 0.977 0.250 0.901
H 2e 0.870 0.250 0.209
Sc has 7 H at 2.07–2.16 Å; Ti has 4 H at 1.89–1.90 Å; Si has 5 H at 2.70–3.16 Å; Ti–Si contacts of 2.47 Å. The count for Si includes H too distant to be bonded.

The lowest states of the two searches for ScTiH6, in the potential:
group  atoms  Å³/atom  meV/atom
C2        48     6.59       0.0
C2        48     6.59       0.0
P321      24     6.59       0.1
P321      24     6.59       0.1
P1        48     6.56       0.1
P31m      24     6.57       0.4
P31m      24     6.57       0.4
Pca21     32     6.58       1.4
Pca21     32     6.58       1.4
P1        48     6.55       1.6
P1        48     6.55       1.6
P1        48     6.56       2.4

The lowest of them:
C2; a 15.124, b 5.612, c 9.729, α 90.0, β 130.0, γ 90.0
Sc 4c 0.001 0.334 0.667
Sc 2a 0.000 0.331 0.000
Sc 4c 0.001 0.833 0.834
Sc 2b 0.000 0.834 0.500
Ti 4c 0.748 0.665 0.072
Ti 4c 0.749 0.153 0.257
Ti 4c 0.252 0.681 0.582
H 4c 0.765 0.500 0.265
H 2a 0.000 0.998 0.000
H 4c 0.793 0.999 0.133
H 4c 0.986 0.499 0.153
H 4c 0.679 0.299 0.016
H 4c 0.679 0.841 0.164
H 4c 0.171 0.374 0.878
H 4c 0.088 0.677 0.744
H 4c 0.087 0.180 0.597
H 4c 0.085 0.150 0.920
H 2b 0.000 0.501 0.500
H 4c 0.298 0.000 0.626
H 4c 0.990 0.000 0.657
H 4c 0.171 0.257 0.505
H 4c 0.171 0.876 0.626
H 4c 0.178 0.856 0.361
H 4c 0.084 0.171 0.243
H 4c 0.585 0.172 0.092
H 4c 0.087 0.649 0.420
Sc has 11 H at 1.87–2.19 Å; Ti has 10 H at 1.85–2.21 Å.

The lowest states of the two searches for TiH3, in the potential:
group  atoms  Å³/atom  meV/atom
P63/m      8     7.02       0.0
P63/m      8     7.02       0.0
I4/m      16     6.37      11.5
I4/m      16     6.37      11.5
P1        32     6.51      11.7
P1        32     6.51      16.2
P1        32     6.51      16.2
P1        32     6.50      17.8
P1        32     6.46      18.6
P1        32     6.46      19.5
P1        32     6.48      20.1
Imm2      12     6.76      20.2

The lowest of them:
P63/m; a 4.782, b 4.782, c 2.836, α 90.0, β 90.0, γ 120.0
Ti 2d 0.333 0.667 0.750
H 6h 0.700 0.088 0.750
Ti has 9 H at 1.90 Å; Ti–Ti contacts of 2.84 Å.

The lowest states of the two searches for TiSiH, in the potential:
group   atoms  Å³/atom  meV/atom
P4/nmm      6    10.60       0.0
P4/nmm      6    10.60       0.0
C2/m        6    10.97       4.5
C2/m        6    10.97       4.5
Imm2        6    10.76      12.3
Imm2        6    10.76      12.3
P1         18    10.90      16.6
P1         24    10.91      16.7
C2/c       12    10.83      17.7
C2/c       12    10.83      17.7
Cm         18    10.89      18.3
Cm         18    10.89      21.0

The lowest of them:
P4/nmm (origin choice 1); a 3.145, b 3.145, c 6.425, α 90.0, β 90.0, γ 90.0
Ti 2c 0.000 0.500 0.321
Si 2c 0.000 0.500 0.903
H 2b 0.500 0.500 0.500
Ti has 4 H at 1.95 Å; Si has 4 H at 3.03 Å. The count for Si includes H too distant to be bonded.
